# A search for the first decomposition for S3: Na4Li4In5Cu5P6

Its self-consistent runs, the preliminary ones and those for corrections included. Energies and band edges depend on the cutoff and k-points, and different programs and functionals share no zero
| Program | Functional | Cutoff (eV) | Cell | Å³/atom | k-points | Energy (eV) | Pressure (GPa) | Largest force (eV/Å) |
| --- | --- | --- | --- | --- | --- | --- | --- | --- |
| VASP | r2scan+rvv10 (spin) | 500 | Cu4In2 | 14.629 | 8 | −87.20751 |  | 0.0000 |
| VASP | r2scan+rvv10 | 600 | Cu4In2 | 14.437 | 10 | −87.00006 | −0.162 | 0.0000 |
| VASP | r2scan+rvv10 (spin) | 500 | Cu4In2 | 14.437 | 20 | −86.89046 |  | 0.0000 |
| VASP | r2scan+rvv10 | 500 | Cu4In2 | 14.437 | 20 | −86.89046 |  | 0.0000 |
| VASP | r2scan+rvv10 | 600 | Cu4In2 | 14.437 | 29 | −86.88613 | −0.114 | 0.0000 |
| VASP | r2scan+rvv10 (spin) | 500 | In1P1 | 25.702 | 10 | −31.77505 |  | 0.0000 |
| VASP | r2scan+rvv10 | 600 | In1P1 | 25.498 | 10 | −31.77584 | −0.016 | 0.0000 |
| VASP | r2scan+rvv10 | 600 | In1P1 | 25.498 | 20 | −31.80353 | −0.022 | 0.0000 |
| VASP | r2scan+rvv10 (spin) | 500 | Na1Cu2P2 | 14.869 | 12 | −43.94650 |  | 0.0308 |
| VASP | r2scan+rvv10 | 600 | Na1Cu2P2 | 14.674 | 21 | −44.04420 | 0.034 | 0.0238 |
| VASP | r2scan+rvv10 (spin) | 500 | Na1Cu2P2 | 14.674 | 48 | −44.00788 |  | 0.0547 |
| VASP | r2scan+rvv10 | 500 | Na1Cu2P2 | 14.674 | 48 | −44.00788 |  | 0.0544 |
| VASP | r2scan+rvv10 | 600 | Na1Cu2P2 | 14.674 | 66 | −44.00413 | 0.060 | 0.0382 |
| VASP | r2scan+rvv10 (spin) | 500 | In2Li6P4 | 18.041 | 6 | −112.70128 |  | 0.0139 |
| VASP | r2scan+rvv10 | 600 | In2Li6P4 | 17.920 | 5 | −112.56325 | 0.021 | 0.0025 |
| VASP | r2scan+rvv10 | 600 | In2Li6P4 | 17.920 | 18 | −112.73897 | −0.184 | 0.0499 |
| VASP | r2scan+rvv10 (spin) | 500 | Na8Li4In4P8 | 20.996 | 6 | −217.02266 |  | 0.0739 |
| VASP | r2scan+rvv10 | 600 | Na8Li4In4P8 | 20.670 | 5 | −216.82774 | −0.002 | 0.0104 |
| VASP | r2scan+rvv10 | 600 | Na8Li4In4P8 | 20.670 | 14 | −217.11975 | −0.033 | 0.0659 |
| VASP | r2scan+rvv10 (spin) | 500 | In2Cu1 | 20.873 | 8 | −55.24126 |  | 0.0000 |
| VASP | r2scan+rvv10 | 600 | In2Cu1 | 20.361 | 10 | −55.22972 | −0.026 | 0.0000 |
| VASP | r2scan+rvv10 (spin) | 500 | In2Cu1 | 20.361 | 20 | −55.23500 |  | 0.0000 |
| VASP | r2scan+rvv10 | 500 | In2Cu1 | 20.361 | 20 | −55.23500 |  | 0.0000 |
| VASP | r2scan+rvv10 | 600 | In2Cu1 | 20.361 | 72 | −55.22923 | 0.494 | 0.0000 |
| VASP | r2scan+rvv10 (spin) | 500 | Na2In4 | 26.626 | 11 | −96.59202 |  | 0.1250 |
| VASP | r2scan+rvv10 | 600 | Na2In4 | 26.530 | 12 | −96.89631 | −0.059 | 0.0067 |
| VASP | r2scan+rvv10 | 600 | Na2In4 | 26.530 | 54 | −96.85283 | 0.292 | 0.1002 |
| VASP | r2scan+rvv10 | 600 | Na2In4 | 26.567 | 54 | −96.86761 | −0.116 | 0.0013 |
| VASP | r2scan+rvv10 (spin) | 500 | Li4Cu2P2 | 13.360 | 10 | −60.03407 |  | 0.0186 |
| VASP | r2scan+rvv10 | 600 | Li4Cu2P2 | 13.278 | 14 | −60.06367 | 0.009 | 0.0020 |
| VASP | r2scan+rvv10 | 600 | Li4Cu2P2 | 13.278 | 42 | −60.08215 | −0.290 | 0.0227 |
| VASP | r2scan+rvv10 (spin) | 500 | Cu3In3 | 18.137 | 12 | −98.68653 |  | 0.0000 |
| VASP | r2scan+rvv10 | 600 | Cu3In3 | 18.163 | 12 | −98.63573 | 0.101 | 0.0000 |
| VASP | r2scan+rvv10 (spin) | 500 | Cu3In3 | 18.163 | 28 | −98.67709 |  | 0.0000 |
| VASP | r2scan+rvv10 | 500 | Cu3In3 | 18.163 | 28 | −98.67709 |  | 0.0000 |
| VASP | r2scan+rvv10 | 600 | Cu3In3 | 18.163 | 50 | −98.62067 | 0.009 | 0.0000 |
| VASP | r2scan+rvv10 | 600 | Cu3In3 | 18.081 | 50 | −98.65335 | 0.095 | 0.0000 |
| VASP | r2scan+rvv10 (spin) | 500 | Li4Cu2P2 | 13.315 | 12 | −59.89861 |  | 0.4138 |
| VASP | r2scan+rvv10 | 600 | Li4Cu2P2 | 13.254 | 13 | −60.08175 | −0.015 | 0.0166 |
| VASP | r2scan+rvv10 | 600 | Li4Cu2P2 | 13.254 | 58 | −60.08230 | −0.128 | 0.0289 |
| VASP | r2scan+rvv10 (spin) | 500 | Na4Cu2P2 | 19.265 | 12 | −55.59751 |  | 0.0285 |
| VASP | r2scan+rvv10 | 600 | Na4Cu2P2 | 19.022 | 12 | −55.60023 | −0.004 | 0.0080 |
| VASP | r2scan+rvv10 | 600 | Na4Cu2P2 | 19.022 | 44 | −55.62389 | 0.003 | 0.0085 |
| VASP | r2scan+rvv10 | 600 | Na4Cu2P2 | 19.022 | 32 | −55.62172 | 0.008 | 0.0085 |
